# A search for the whole electrode reaction for S4: Y2V4Cu3O16

Its self-consistent runs, the preliminary ones and those for corrections included. Energies and band edges depend on the cutoff and k-points, and different programs and functionals share no zero
| Program | Functional | Cutoff (eV) | Cell | Å³/atom | k-points | Energy (eV) | Pressure (GPa) | Largest force (eV/Å) |
| --- | --- | --- | --- | --- | --- | --- | --- | --- |
| VASP | r2scan+rvv10 (spin) | 500 | Cu2O2 | 10.677 | 42 | −35.73753 |  | 0.0055 |
| VASP | r2scan+rvv10 (spin) | 600 | Cu2O2 | 10.638 | 57 | −35.72753 | −0.049 | 0.0028 |
| VASP | r2scan+rvv10 | 500 | Cu2O2 | 10.638 | 86 | −35.61277 |  | 0.0047 |
| VASP | r2scan+rvv10 (spin) | 500 | Cu2O2 | 10.638 | 86 | −35.73979 |  | 0.0046 |
| VASP | r2scan+rvv10 (spin) | 500 | Cu2O2 | 10.638 | 86 | −35.78829 |  | 0.0045 |
| VASP | r2scan+rvv10 (spin) | 500 | Cu4O4 | 10.638 | 48 | −71.57899 |  | 0.0021 |
| VASP | r2scan+rvv10 (spin) | 500 | Cu4O4 | 10.638 | 48 | −71.57279 |  | 0.0023 |
| VASP | r2scan+rvv10 (spin) | 500 | Cu4O4 | 10.638 | 50 | −71.60525 |  | 0.1669 |
| VASP | r2scan+rvv10 (spin) | 500 | Cu2O2 | 10.638 | 95 | −35.73916 |  | 0.0037 |
| VASP | r2scan+rvv10 (spin) | 500 | Cu8O8 | 10.638 | 24 | −143.19532 |  | 0.0030 |
| VASP | r2scan+rvv10 (spin) | 500 | Cu4O4 | 10.638 | 44 | −71.63943 |  | 0.0031 |
| VASP | r2scan+rvv10 (spin) | 500 | Cu2O2 | 10.638 | 88 | −35.73871 |  | 0.0046 |
| VASP | r2scan+rvv10 (spin) | 600 | Cu4O4 | 10.656 | 21 | −71.61366 | 0.122 | 0.0061 |
| VASP | r2scan+rvv10 | 600 | Cu2O2 | 10.624 | 57 | −35.60777 | −0.077 | 0.0116 |
| VASP | r2scan+rvv10 (spin) | 600 | Cu4O4 | 10.656 | 58 | −71.61345 | −0.018 | 0.0073 |
| VASP | r2scan+rvv10 | 600 | Cu2O2 | 10.624 | 728 | −35.60752 | −0.065 | 0.0120 |
| VASP | r2scan+rvv10 (spin) | 500 | V2Cu1O6 | 10.893 | 31 | −96.20524 |  | 0.5282 |
| VASP | r2scan+rvv10 (spin) | 600 | V2Cu1O6 | 10.672 | 31 | −96.25781 | 0.055 | 0.0121 |
| VASP | r2scan+rvv10 (spin) | 600 | V2Cu1O6 | 10.672 | 148 | −96.25689 | 0.230 | 0.0130 |
| VASP | r2scan+rvv10 | 500 | V2Cu1O6 | 10.672 | 58 | −95.91128 |  | 0.3575 |
| VASP | r2scan+rvv10 (spin) | 500 | V2Cu1O6 | 10.672 | 58 | −96.22367 |  | 0.0237 |
| VASP | r2scan+rvv10 (spin) | 500 | V4Cu2O12 | 10.672 | 30 | −192.45794 |  | 0.0429 |
| VASP | r2scan+rvv10 (spin) | 500 | V4Cu2O12 | 10.672 | 31 | −192.47179 |  | 0.0432 |
| VASP | r2scan+rvv10 (spin) | 500 | V2Cu1O6 | 10.672 | 61 | −96.22383 |  | 0.0233 |
| VASP | r2scan+rvv10 (spin) | 600 | V4Cu2O12 | 10.672 | 62 | −192.53387 | 0.182 | 0.0554 |
| VASP | r2scan+rvv10 (spin) | 500 | Y2V2O8 | 13.346 | 6 | −157.86786 |  | 0.3631 |
| VASP | r2scan+rvv10 | 600 | Y2V2O8 | 13.202 | 6 | −157.92744 | −0.008 | 0.0101 |
| VASP | r2scan+rvv10 | 600 | Y2V2O8 | 13.202 | 18 | −157.92775 | 0.026 | 0.0113 |
| VASP | r2scan+rvv10 (spin) | 500 | Y16O24 | 14.932 | 3 | −616.49369 |  | 0.0348 |
| VASP | r2scan+rvv10 | 600 | Y16O24 | 14.838 | 3 | −616.45415 | 0.051 | 0.0032 |
| VASP | r2scan+rvv10 | 600 | Y16O24 | 14.838 | 7 | −616.45498 | 0.046 | 0.0033 |
| VASP | r2scan+rvv10 (spin) | 500 | Li1V1O2 | 8.913 | 28 | −41.71322 |  | 0.2477 |
| VASP | r2scan+rvv10 (spin) | 600 | Li1V1O2 | 8.802 | 28 | −41.74274 | 0.020 | 0.0007 |
| VASP | r2scan+rvv10 (spin) | 600 | Li1V1O2 | 8.802 | 72 | −41.74274 | −0.007 | 0.0008 |
| VASP | r2scan+rvv10 | 500 | Li1V1O2 | 8.802 | 35 | −41.13029 |  | 0.3333 |
| VASP | r2scan+rvv10 (spin) | 500 | Li1V1O2 | 8.802 | 35 | −41.72942 |  | 0.0197 |
| VASP | r2scan+rvv10 (spin) | 500 | Li2V2O4 | 8.802 | 46 | −83.57206 |  | 0.3817 |
| VASP | r2scan+rvv10 (spin) | 500 | Li2V2O4 | 8.802 | 20 | −83.46195 |  | 0.0181 |
| VASP | r2scan+rvv10 (spin) | 500 | Li2V2O4 | 8.802 | 42 | −83.57119 |  | 0.3800 |
| VASP | r2scan+rvv10 (spin) | 500 | Li4V4O8 | 8.802 | 21 | −167.14338 |  | 0.3806 |
| VASP | r2scan+rvv10 (spin) | 600 | Li2V2O4 | 8.705 | 25 | −83.64662 | −0.325 | 0.0221 |
| VASP | r2scan+rvv10 (spin) | 500 | Li6V2O8 | 10.429 | 12 | −143.33519 |  | 0.3984 |
| VASP | r2scan+rvv10 | 600 | Li6V2O8 | 10.380 | 10 | −143.42132 | −0.054 | 0.0222 |
| VASP | r2scan+rvv10 | 600 | Li6V2O8 | 10.380 | 30 | −143.42128 | −0.153 | 0.0223 |
| VASP | r2scan+rvv10 (spin) | 500 | Cu1 | 11.454 | 20 | −10.59247 |  | 0.0000 |
| VASP | r2scan+rvv10 | 600 | Cu1 | 11.268 | 72 | −10.54407 | −0.086 | 0.0000 |
| VASP | r2scan+rvv10 (spin) | 500 | Cu1 | 11.268 | 120 | −10.55269 |  | 0.0000 |
| VASP | r2scan+rvv10 | 500 | Cu1 | 11.268 | 120 | −10.55269 |  | 0.0000 |
| VASP | r2scan+rvv10 | 600 | Cu1 | 11.268 | 286 | −10.54507 | 0.047 | 0.0000 |
